# A search for the voltage window for S1: Rb3Cu2SeBr3

Its self-consistent runs, the preliminary ones and those for corrections included. Energies and band edges depend on the cutoff and k-points, and different programs and functionals share no zero
| Program | Functional | Cutoff (eV) | Cell | Å³/atom | k-points | Energy (eV) | Pressure (GPa) | Largest force (eV/Å) |
| --- | --- | --- | --- | --- | --- | --- | --- | --- |
| VASP | r2scan+rvv10 (spin) | 500 | Rb1Br1 | 35.125 | 10 | −32.89700 |  | 0.0000 |
| VASP | r2scan+rvv10 | 600 | Rb1Br1 | 33.980 | 8 | −32.90203 | 0.019 | 0.0000 |
| VASP | r2scan+rvv10 | 600 | Rb1Br1 | 33.980 | 20 | −32.90230 | 0.028 | 0.0000 |
| VASP | r2scan+rvv10 (spin) | 500 | Cu6Se4 | 17.336 | 8 | −121.78538 |  | 0.0428 |
| VASP | r2scan+rvv10 (spin) | 600 | Cu6Se4 | 17.065 | 12 | −121.77541 | 0.052 | 0.0056 |
| VASP | r2scan+rvv10 | 500 | Cu6Se4 | 17.065 | 26 | −121.79115 |  | 0.0293 |
| VASP | r2scan+rvv10 (spin) | 500 | Cu6Se4 | 17.065 | 26 | −121.79847 |  | 0.0217 |
| VASP | r2scan+rvv10 (spin) | 600 | Cu6Se4 | 17.065 | 42 | −121.77270 | −0.038 | 0.0101 |
| VASP | r2scan+rvv10 (spin) | 500 | Rb1Br1 | 41.707 | 8 | −32.89345 |  | 0.0000 |
| VASP | r2scan+rvv10 | 600 | Rb1Br1 | 40.230 | 8 | −32.89887 | 0.018 | 0.0000 |
| VASP | r2scan+rvv10 | 600 | Rb1Br1 | 40.230 | 16 | −32.89905 | 0.025 | 0.0000 |
| VASP | r2scan+rvv10 (spin) | 500 | Li2Se1 | 17.959 | 10 | −26.54861 |  | 0.0000 |
| VASP | r2scan+rvv10 | 600 | Li2Se1 | 17.710 | 8 | −26.54874 | −0.004 | 0.0000 |
| VASP | r2scan+rvv10 | 600 | Li2Se1 | 17.710 | 20 | −26.55889 | −0.231 | 0.0000 |
| VASP | r2scan+rvv10 (spin) | 500 | Rb8Li4Br12 | 34.324 | 5 | −345.75186 |  | 0.0287 |
| VASP | r2scan+rvv10 | 600 | Rb8Li4Br12 | 33.124 | 4 | −345.83876 | −0.027 | 0.0181 |
| VASP | r2scan+rvv10 | 600 | Rb8Li4Br12 | 33.124 | 12 | −345.84165 | −0.021 | 0.0136 |
| VASP | r2scan+rvv10 (spin) | 500 | Rb1Cu2Se2 | 22.319 | 12 | −68.54665 |  | 0.0454 |
| VASP | r2scan+rvv10 | 600 | Rb1Cu2Se2 | 22.044 | 12 | −68.52213 | 0.019 | 0.0035 |
| VASP | r2scan+rvv10 (spin) | 500 | Rb1Cu2Se2 | 22.044 | 30 | −68.53529 |  | 0.0605 |
| VASP | r2scan+rvv10 | 500 | Rb1Cu2Se2 | 22.044 | 30 | −68.53529 |  | 0.0597 |
| VASP | r2scan+rvv10 | 600 | Rb1Cu2Se2 | 22.044 | 48 | −68.53010 | −0.044 | 0.0588 |
